# A search under pressure: Lu2Cr3I12F3

DFT here is VASP in r²SCAN+rVV10.

S699 at 2 GPa, as DFT relaxed it:
P-1; a 6.777, b 11.796, c 14.741, α 81.9, β 85.6, γ 89.8
Lu 2i 0.351 0.336 0.026
Lu 2i 0.149 0.848 0.969
Cr 2i 0.211 0.213 0.732
Cr 2i 0.709 0.716 0.722
Cr 2i 0.251 0.247 0.504
I 2i 0.924 0.929 0.382
I 2i 0.927 0.610 0.388
I 2i 0.954 0.265 0.390
I 2i 0.425 0.425 0.390
I 2i 0.637 0.627 0.179
I 2i 0.431 0.107 0.393
I 2i 0.451 0.770 0.384
I 2i 0.633 0.961 0.158
I 2i 0.346 0.695 0.823
I 2i 0.170 0.126 0.173
I 2i 0.142 0.798 0.174
I 2i 0.144 0.462 0.168
F 2i 0.557 0.204 0.001
F 2i 0.950 0.705 0.997
F 1e 0.500 0.500 0.000
F 1a 0.000 0.000 0.000
Lu has 7 I/F at 2.14–3.23 Å; Cr has 6 I at 2.66–2.77 Å.

VASP's OSZICAR for S699 at 2 GPa, and the stress from its OUTCAR, to which the script adds a correction for the finite basis (the Pulay stress):
       N       E                     dE             d eps       ncg     rms          rms(c)
DAV:   1     0.934393105077E+04    0.93439E+04   -0.11937E+05 19582   0.356E+03
DAV:   2     0.322712504559E+04   -0.61168E+04   -0.53440E+04 15336   0.156E+03
DAV:   3     0.100197374629E+03   -0.31269E+04   -0.29796E+04 18976   0.763E+02
DAV:   4    -0.775219133956E+03   -0.87542E+03   -0.81467E+03 22574   0.422E+02
DAV:   5    -0.976202796160E+03   -0.20098E+03   -0.19144E+03 22944   0.255E+02
DAV:   6    -0.100848503107E+04   -0.32282E+02   -0.31141E+02 23136   0.803E+01    0.524E+01
DAV:   7    -0.902537296963E+03    0.10595E+03   -0.16383E+02 21448   0.928E+01    0.306E+01
DAV:   8    -0.905958734845E+03   -0.34214E+01   -0.43096E+01 23016   0.353E+01    0.222E+01
DAV:   9    -0.907069718427E+03   -0.11110E+01   -0.15445E+01 22408   0.340E+01    0.134E+01
DAV:  10    -0.907758172861E+03   -0.68845E+00   -0.97233E+00 22592   0.210E+01    0.770E+00
DAV:  11    -0.907913951208E+03   -0.15578E+00   -0.28399E+00 20496   0.131E+01    0.525E+00
DAV:  12    -0.907869694870E+03    0.44256E-01   -0.17148E+00 20952   0.139E+01    0.216E+00
DAV:  13    -0.908040028004E+03   -0.17033E+00   -0.18394E+00 20936   0.743E+00    0.190E+00
DAV:  14    -0.908044289835E+03   -0.42618E-02   -0.39225E-01 22048   0.333E+00    0.177E+00
DAV:  15    -0.908068647861E+03   -0.24358E-01   -0.14254E-01 21960   0.184E+00    0.194E+00
DAV:  16    -0.908056151873E+03    0.12496E-01   -0.34482E-02 19512   0.219E+00    0.164E+00
DAV:  17    -0.908047359052E+03    0.87928E-02   -0.13494E-01 15896   0.351E+00    0.122E+00
DAV:  18    -0.908069458105E+03   -0.22099E-01   -0.24032E-01 19344   0.248E+00    0.149E+00
DAV:  19    -0.908064881889E+03    0.45762E-02   -0.67797E-02 21072   0.130E+00    0.143E+00
DAV:  20    -0.908056947781E+03    0.79341E-02   -0.14621E-02 21544   0.607E-01    0.117E+00
DAV:  21    -0.908051435973E+03    0.55118E-02   -0.91974E-03 22256   0.454E-01    0.914E-01
DAV:  22    -0.908041003274E+03    0.10433E-01   -0.14496E-02 16904   0.128E+00    0.273E-01
DAV:  23    -0.908043140403E+03   -0.21371E-02   -0.40341E-02 20168   0.851E-01    0.314E-01
DAV:  24    -0.908042928891E+03    0.21151E-03   -0.94316E-03 17760   0.703E-01    0.230E-01
DAV:  25    -0.908043121727E+03   -0.19284E-03   -0.15493E-03 18400   0.224E-01    0.216E-01
DAV:  26    -0.908043096324E+03    0.25403E-04   -0.41102E-04 14016   0.131E-01    0.211E-01
DAV:  27    -0.908043116856E+03   -0.20532E-04   -0.26534E-04 13568   0.559E-02    0.211E-01
DAV:  28    -0.908043029200E+03    0.87656E-04   -0.14711E-05  9776   0.101E-01    0.199E-01
DAV:  29    -0.908042641473E+03    0.38773E-03   -0.47873E-04 13672   0.838E-01    0.145E-01
DAV:  30    -0.908042842632E+03   -0.20116E-03   -0.31119E-04 13912   0.554E-01    0.209E-01
DAV:  31    -0.908042928638E+03   -0.86006E-04   -0.30313E-04 17576   0.115E-01    0.223E-01
DAV:  32    -0.908042991677E+03   -0.63039E-04   -0.29024E-05 10352   0.125E-01    0.233E-01
DAV:  33    -0.908042960886E+03    0.30791E-04   -0.10594E-04  9968   0.122E-01    0.223E-01
DAV:  34    -0.908043078865E+03   -0.11798E-03   -0.60203E-05  9472   0.135E-01    0.241E-01
DAV:  35    -0.908042916588E+03    0.16228E-03   -0.12738E-04 11096   0.427E-01    0.215E-01
DAV:  36    -0.908043010926E+03   -0.94337E-04   -0.98810E-04 14080   0.126E+00    0.206E-01
DAV:  37    -0.908042765585E+03    0.24534E-03   -0.88422E-04 18104   0.403E-01    0.163E-01
DAV:  38    -0.908042715579E+03    0.50006E-04   -0.62716E-04 18840   0.240E-01    0.156E-01
DAV:  39    -0.908042774979E+03   -0.59400E-04   -0.56396E-04 14040   0.138E-01    0.150E-01
DAV:  40    -0.908042790213E+03   -0.15234E-04   -0.14777E-04 10944   0.534E-02    0.152E-01
DAV:  41    -0.908042792003E+03   -0.17895E-05   -0.16087E-05  8688   0.311E-02
   1 F= -.90804279E+03 E0= -.90804279E+03  d E =-.668901E-46  mag=    18.0000
  in kB      18.23881    12.69862    18.36181     0.07192    -0.04467    -0.02805
  external pressure =       16.43 kB  Pullay stress =        0.00 kB

S1 at 2 GPa, as DFT relaxed it:
C2/m; a 28.122, b 11.511, c 7.686, α 90.0, β 98.2, γ 90.0
Lu 8j 0.788 0.336 0.398
Cr 8j 0.601 0.333 0.810
Cr 4g 0.000 0.332 0.000
I 4i 0.797 0.500 0.699
I 8j 0.903 0.329 0.943
I 8j 0.698 0.675 0.891
I 4i 0.602 0.500 0.058
I 4i 0.605 0.500 0.564
I 8j 0.996 0.170 0.250
I 4i 0.501 0.000 0.246
I 8j 0.605 0.831 0.559
F 4i 0.778 0.500 0.266
F 8j 0.715 0.298 0.405
Lu has 6 I/F at 2.13–2.97 Å; Cr has 6 I at 2.67–2.71 Å.

VASP's OSZICAR for S1 at 2 GPa, and the stress from its OUTCAR, to which the script adds a correction for the finite basis (the Pulay stress):
       N       E                     dE             d eps       ncg     rms          rms(c)
DAV:   1     0.683138700152E+04    0.68314E+04   -0.14481E+05 10425   0.331E+03
DAV:   2     0.175681445990E+04   -0.50746E+04   -0.44467E+04  8325   0.135E+03
DAV:   3    -0.395447650084E+03   -0.21523E+04   -0.19978E+04 10785   0.614E+02
DAV:   4    -0.936208210096E+03   -0.54076E+03   -0.51776E+03 12135   0.317E+02
DAV:   5    -0.100537447145E+04   -0.69166E+02   -0.66992E+02 12210   0.118E+02
DAV:   6    -0.101451097295E+04   -0.91365E+01   -0.88682E+01 12240   0.486E+01    0.502E+01
DAV:   7    -0.905697278658E+03    0.10881E+03   -0.11596E+02 11070   0.819E+01    0.299E+01
DAV:   8    -0.907398219354E+03   -0.17009E+01   -0.26647E+01 11805   0.309E+01    0.228E+01
DAV:   9    -0.908154918743E+03   -0.75670E+00   -0.89142E+00 12060   0.276E+01    0.136E+01
DAV:  10    -0.908507036756E+03   -0.35212E+00   -0.61654E+00 12075   0.194E+01    0.671E+00
DAV:  11    -0.908590077906E+03   -0.83041E-01   -0.21453E+00 10365   0.124E+01    0.398E+00
DAV:  12    -0.908627577110E+03   -0.37499E-01   -0.20277E+00 11550   0.108E+01    0.198E+00
DAV:  13    -0.908621466807E+03    0.61103E-02   -0.32679E-01 10485   0.584E+00    0.119E+00
DAV:  14    -0.908633425872E+03   -0.11959E-01   -0.17865E-01 11940   0.148E+00    0.101E+00
DAV:  15    -0.908635326291E+03   -0.19004E-02   -0.47403E-02 11340   0.103E+00    0.591E-01
DAV:  16    -0.908634697233E+03    0.62906E-03   -0.61379E-03 10710   0.833E-01    0.199E-01
DAV:  17    -0.908634788968E+03   -0.91734E-04   -0.43889E-03 11205   0.415E-01    0.143E-01
DAV:  18    -0.908634913520E+03   -0.12455E-03   -0.15418E-03 11385   0.153E-01    0.145E-01
DAV:  19    -0.908634917648E+03   -0.41280E-05   -0.21868E-04  9360   0.813E-02    0.144E-01
DAV:  20    -0.908634968466E+03   -0.50818E-04   -0.73672E-05  7140   0.773E-02    0.152E-01
DAV:  21    -0.908634815254E+03    0.15321E-03   -0.29416E-04  7695   0.313E-01    0.138E-01
DAV:  22    -0.908634537398E+03    0.27786E-03   -0.24575E-03  9120   0.887E-01    0.351E-01
DAV:  23    -0.908634126154E+03    0.41124E-03   -0.95652E-04 10155   0.330E-01    0.293E-01
DAV:  24    -0.908634043632E+03    0.82522E-04   -0.19535E-04  9510   0.201E-01    0.220E-01
DAV:  25    -0.908634014170E+03    0.29462E-04   -0.20469E-04  8640   0.228E-01    0.147E-01
DAV:  26    -0.908634060994E+03   -0.46824E-04   -0.18171E-04  9825   0.811E-02    0.117E-01
DAV:  27    -0.908634070511E+03   -0.95171E-05   -0.51354E-05  6300   0.371E-02
   1 F= -.90863407E+03 E0= -.90863407E+03  d E =-.110886E-39  mag=    18.0000
  in kB      14.21683    14.23006    13.09148    -0.00000     0.00000     0.27765
  external pressure =       13.85 kB  Pullay stress =        0.00 kB

LuI3 at 2 GPa, as DFT relaxed it:
R-3; a 7.158, b 7.158, c 19.879, α 90.0, β 90.0, γ 120.0
Lu 6c 0.667 0.333 0.167
I 18f 0.665 0.666 0.080
Lu has 6 I at 2.94 Å.

VASP's OSZICAR for LuI3 at 2 GPa, and the stress from its OUTCAR, to which the script adds a correction for the finite basis (the Pulay stress):
       N       E                     dE             d eps       ncg     rms          rms(c)
DAV:   1    -0.232828970183E+03   -0.23283E+03   -0.21402E+00  6172   0.862E+00    0.299E+00
DAV:   2    -0.232820186858E+03    0.87833E-02   -0.14485E-01  7432   0.356E+00    0.187E+00
DAV:   3    -0.232822835484E+03   -0.26486E-02   -0.32304E-02  7208   0.128E+00    0.409E-01
DAV:   4    -0.232823039204E+03   -0.20372E-03   -0.58389E-03  7376   0.798E-01    0.197E-01
DAV:   5    -0.232823098285E+03   -0.59081E-04   -0.57012E-04  6772   0.133E-01    0.165E-01
DAV:   6    -0.232823233213E+03   -0.13493E-03   -0.68003E-05  7784   0.990E-02    0.423E-02
DAV:   7    -0.232823290523E+03   -0.57310E-04   -0.11285E-05  6092   0.480E-02    0.347E-03
DAV:   8    -0.232823292328E+03   -0.18051E-05   -0.41340E-06  4064   0.101E-02
   1 F= -.23282329E+03 E0= -.23282329E+03  d E =-.266600E-18
  in kB      19.46606    19.46606    19.36877     0.00000    -0.00000     0.00000
  external pressure =       19.43 kB  Pullay stress =        0.00 kB

LuF3 at 2 GPa, as DFT relaxed it:
Pnma; a 6.208, b 6.714, c 4.293, α 90.0, β 90.0, γ 90.0
Lu 4c 0.630 0.250 0.937
F 8d 0.167 0.938 0.379
F 4c 0.522 0.750 0.589
Lu has 9 F at 2.24–2.45 Å.

VASP's OSZICAR for LuF3 at 2 GPa, and the stress from its OUTCAR, to which the script adds a correction for the finite basis (the Pulay stress):
       N       E                     dE             d eps       ncg     rms          rms(c)
DAV:   1    -0.254028580414E+03   -0.25403E+03   -0.30834E+00 14132   0.298E+01    0.252E+00
DAV:   2    -0.253925368236E+03    0.10321E+00   -0.78739E-01 12464   0.111E+01    0.106E+00
DAV:   3    -0.253957219535E+03   -0.31851E-01   -0.63407E-01 11272   0.484E+00    0.762E-01
DAV:   4    -0.253952666257E+03    0.45533E-02   -0.46001E-02 12824   0.125E+00    0.358E-01
DAV:   5    -0.253953673133E+03   -0.10069E-02   -0.33798E-03 12672   0.934E-01    0.398E-02
DAV:   6    -0.253953798655E+03   -0.12552E-03   -0.19588E-03 15208   0.239E-01    0.257E-02
DAV:   7    -0.253953794275E+03    0.43801E-05   -0.60166E-05 11912   0.695E-02    0.182E-02
DAV:   8    -0.253953824020E+03   -0.29745E-04   -0.18795E-05  8696   0.273E-02    0.539E-03
DAV:   9    -0.253953823358E+03    0.66154E-06   -0.24593E-06  5912   0.325E-02
   1 F= -.25395382E+03 E0= -.25395382E+03  d E =-.468067E-39
  in kB      13.82825    13.76346    13.56498     0.00000     0.00000     0.00000
  external pressure =       13.72 kB  Pullay stress =        0.00 kB

CrI3 at 2 GPa, as DFT relaxed it:
R-3; a 6.759, b 6.759, c 19.050, α 90.0, β 90.0, γ 120.0
Cr 6c 0.000 0.000 0.166
I 18f 0.335 0.012 0.085
Cr has 6 I at 2.71 Å.

VASP's OSZICAR for CrI3 at 2 GPa, and the stress from its OUTCAR, to which the script adds a correction for the finite basis (the Pulay stress):
       N       E                     dE             d eps       ncg     rms          rms(c)
DAV:   1     0.762134829012E+03    0.76213E+03   -0.32885E+04 10104   0.154E+03
DAV:   2    -0.887017388100E+02   -0.85084E+03   -0.81047E+03 14680   0.768E+02
DAV:   3    -0.201823788788E+03   -0.11312E+03   -0.10990E+03 14376   0.252E+02
DAV:   4    -0.207932489978E+03   -0.61087E+01   -0.59360E+01 14088   0.626E+01
DAV:   5    -0.208223926890E+03   -0.29144E+00   -0.28621E+00 14440   0.203E+01
DAV:   6    -0.208242628813E+03   -0.18702E-01   -0.18595E-01 14072   0.338E+00    0.249E+01
DAV:   7    -0.183026703289E+03    0.25216E+02   -0.29201E+01 13784   0.102E+02    0.138E+01
DAV:   8    -0.183767547339E+03   -0.74084E+00   -0.33219E+00 14392   0.299E+01    0.110E+01
DAV:   9    -0.184045388338E+03   -0.27784E+00   -0.50850E-01 13200   0.221E+01    0.664E+00
DAV:  10    -0.183950691449E+03    0.94697E-01   -0.54138E-01 14552   0.176E+01    0.210E+00
DAV:  11    -0.184032985339E+03   -0.82294E-01   -0.98641E-02 13120   0.446E+00    0.127E+00
DAV:  12    -0.184037757123E+03   -0.47718E-02   -0.38728E-02 14432   0.605E+00    0.535E-01
DAV:  13    -0.184038457386E+03   -0.70026E-03   -0.63094E-03 13576   0.138E+00    0.284E-01
DAV:  14    -0.184037976388E+03    0.48100E-03   -0.18950E-03 14536   0.784E-01    0.116E-01
DAV:  15    -0.184037931323E+03    0.45064E-04   -0.41925E-04 12808   0.295E-01    0.589E-02
DAV:  16    -0.184037943519E+03   -0.12195E-04   -0.44644E-05 12832   0.737E-02    0.363E-02
DAV:  17    -0.184037937145E+03    0.63735E-05   -0.89868E-06  7704   0.312E-02    0.145E-02
DAV:  18    -0.184037943755E+03   -0.66096E-05   -0.28578E-06  6488   0.473E-02    0.876E-03
DAV:  19    -0.184037943200E+03    0.55469E-06   -0.21071E-06  5512   0.297E-02
   1 F= -.18403794E+03 E0= -.18403794E+03  d E =-.173916E-12  mag=     6.0000
  in kB      16.70078    16.70078    17.07142     0.00004    -0.00000     0.00000
  external pressure =       16.82 kB  Pullay stress =        0.00 kB
